# The linear electro-optic effect: KTl2Zn12Ag6Au3F36, polymorph F1-3

The nominal charges in KTl2Zn12Ag6Au3F36 are K +1, Tl +1, Zn +2, Ag +1, Au +1 and F -1.

The modes are from r²SCAN+rVV10, and the response to a field from r²SCAN, in our DFT code.

A field changes the inverse of ε∞ by r times the field, which is the linear electro-optic effect. In a field too fast for the crystal to change its shape, r has two parts. The electrons' is −4d/n⁴ along a principal axis, from the second-harmonic tensor d that was calculated with the piezoelectricity. In pm/V, with the light's pairs xx, yy, zz, yz, xz and xy as rows and the field along x, y and z as columns, it is:

```
 0.009   0.002   0.012
 0.000   0.002   0.010
 0.001  -0.009   0.014
 0.000   0.012  -0.007
 0.013  -0.001   0.002
 0.001   0.000  -0.001
```

The ions' part comes from modes that both carry a dipole p and have a Raman tensor R. A field E moves the mode by p·E/ω², which changes ε∞ by 4πR/V times that. The dipoles and tensors are those calculated for the infrared and Raman spectra. Each mode gives the following to r₂₁, the largest entry of the whole, and to its own largest entry, in pm/V:

| cm⁻¹ | Symmetry | Size of p (e/√amu) | Size of R (Å²/√amu) | To r₂₁ | Its largest |
| --- | --- | --- | --- | --- | --- |
| 21.5 | A | 0.0607 | 0.207 | 0.4682 | 0.4682 |
| 24.4 | A | 0.0105 | 0.034 | 0.0044 | 0.0109 |
| 25.4 | A | 0.1422 | 0.032 | 0.0807 | 0.1753 |
| 29.9 | A | 0.0152 | 0.096 | -0.0004 | 0.0621 |
| 33.9 | A | 0.0895 | 0.048 | 0.0669 | 0.0673 |
| 36.9 | A | 0.0490 | 0.087 | 0.0005 | 0.0752 |
| 37.6 | A | 0.1114 | 0.039 | 0.0001 | 0.0692 |
| 38.5 | A | 0.0756 | 0.051 | -0.0148 | 0.0617 |
| 45.7 | A | 0.0604 | 0.049 | -0.0254 | 0.0254 |
| 46.2 | A | 0.1688 | 0.042 | 0.0357 | 0.0627 |
| 49.9 | A | 0.1812 | 0.092 | -0.0428 | 0.1752 |
| 50.6 | A | 0.0667 | 0.019 | 0.0018 | 0.0117 |
| 53.0 | A | 0.0166 | 0.107 | -0.0013 | 0.0138 |
| 53.6 | A | 0.0845 | 0.129 | 0.0015 | 0.0951 |
| 54.3 | A | 0.0665 | 0.119 | 0.0004 | 0.0881 |
| 56.4 | A | 0.0512 | 0.036 | -0.0001 | 0.0263 |
| 57.6 | A | 0.0179 | 0.044 | -0.0043 | 0.0043 |
| 58.4 | A | 0.0291 | 0.068 | 0.0003 | 0.0137 |
| 59.1 | A | 0.0275 | 0.060 | 0.0026 | 0.0089 |
| 61.5 | A | 0.0464 | 0.038 | 0.0059 | 0.0088 |
| 63.4 | A | 0.0401 | 0.086 | 0.0011 | 0.0120 |
| 65.4 | A | 0.0337 | 0.386 | 0.0129 | 0.0581 |
| 65.9 | A | 0.0484 | 0.381 | 0.0006 | 0.0969 |
| 68.9 | A | 0.1515 | 0.034 | 0.0042 | 0.0236 |
| 70.0 | A | 0.0622 | 0.061 | -0.0112 | 0.0126 |
| 70.9 | A | 0.0873 | 0.076 | 0.0330 | 0.0330 |
| 72.0 | A | 0.0863 | 0.076 | -0.0263 | 0.0263 |
| 73.5 | A | 0.0621 | 0.092 | 0.0291 | 0.0291 |
| 78.0 | A | 0.0570 | 0.115 | 0.0314 | 0.0314 |
| 80.2 | A | 0.0686 | 0.137 | -0.0055 | 0.0328 |
| 85.9 | A | 0.0250 | 0.082 | -0.0032 | 0.0053 |
| 87.7 | A | 0.0944 | 0.319 | -0.0008 | 0.0940 |
| 89.8 | A | 0.0723 | 0.079 | 0.0040 | 0.0142 |
| 91.9 | A | 0.2752 | 0.080 | -0.0048 | 0.0811 |
| 94.8 | A | 0.1132 | 0.147 | 0.0005 | 0.0351 |
| 97.3 | A | 0.0402 | 0.049 | 0.0005 | 0.0050 |
| 98.8 | A | 0.1260 | 0.133 | -0.0373 | 0.0373 |
| 102.2 | A | 0.0849 | 0.105 | -0.0008 | 0.0205 |
| 102.9 | A | 0.0279 | 0.127 | 0.0063 | 0.0063 |
| 103.7 | A | 0.0370 | 0.054 | 0.0001 | 0.0035 |
| 105.7 | A | 0.0678 | 0.057 | -0.0035 | 0.0069 |
| 106.8 | A | 0.0166 | 0.088 | 0.0028 | 0.0028 |
| 107.3 | A | 0.0472 | 0.107 | -0.0005 | 0.0100 |
| 107.9 | A | 0.0271 | 0.051 | -0.0002 | 0.0027 |
| 111.3 | A | 0.2632 | 0.114 | 0.0066 | 0.0678 |
| 113.8 | A | 0.1270 | 0.238 | -0.0042 | 0.0669 |
| 115.7 | A | 0.2420 | 0.119 | -0.0006 | 0.0552 |
| 117.8 | A | 0.0710 | 0.173 | 0.0024 | 0.0202 |
| 118.6 | A | 0.2351 | 0.256 | 0.0111 | 0.0960 |
| 120.4 | A | 0.1150 | 0.146 | -0.0097 | 0.0241 |
| 123.2 | A | 0.1874 | 0.143 | -0.0136 | 0.0231 |
| 124.7 | A | 0.1311 | 0.190 | -0.0185 | 0.0343 |
| 127.3 | A | 0.2061 | 0.113 | 0.0007 | 0.0460 |
| 128.9 | A | 0.1222 | 0.191 | 0.0034 | 0.0337 |
| 130.4 | A | 0.1883 | 0.151 | 0.0016 | 0.0445 |
| 133.2 | A | 0.1354 | 0.631 | 0.0165 | 0.0970 |
| 135.1 | A | 0.2649 | 0.300 | 0.0053 | 0.1293 |
| 136.8 | A | 0.2308 | 0.234 | 0.0062 | 0.0674 |
| 137.6 | A | 0.2611 | 0.283 | -0.0008 | 0.1065 |
| 138.3 | A | 0.1943 | 0.237 | 0.0160 | 0.0430 |
| 143.4 | A | 0.1971 | 0.327 | -0.0455 | 0.0665 |
| 146.5 | A | 0.3222 | 0.134 | 0.0004 | 0.0429 |
| 147.4 | A | 0.2192 | 0.398 | -0.0138 | 0.0871 |
| 151.7 | A | 0.2746 | 0.176 | 0.0041 | 0.0347 |
| 156.2 | A | 0.2367 | 0.199 | -0.0022 | 0.0405 |
| 158.5 | A | 0.3213 | 0.129 | -0.0040 | 0.0377 |
| 162.5 | A | 0.6865 | 0.116 | 0.0506 | 0.0534 |
| 165.0 | A | 0.2628 | 0.154 | -0.0149 | 0.0329 |
| 166.5 | A | 0.0431 | 0.330 | 0.0017 | 0.0131 |
| 168.5 | A | 0.1833 | 0.184 | 0.0191 | 0.0227 |
| 169.4 | A | 0.4638 | 0.181 | -0.0629 | 0.0629 |
| 171.1 | A | 0.2676 | 0.257 | 0.0199 | 0.0407 |
| 172.4 | A | 0.2251 | 0.167 | 0.0007 | 0.0270 |
| 173.9 | A | 0.4479 | 0.093 | -0.0140 | 0.0364 |
| 176.3 | A | 0.7054 | 0.164 | 0.0896 | 0.0896 |
| 179.8 | A | 0.4126 | 0.068 | 0.0091 | 0.0185 |
| 182.8 | A | 0.0733 | 0.146 | -0.0029 | 0.0078 |
| 183.5 | A | 0.1034 | 0.188 | -0.0001 | 0.0106 |
| 184.8 | A | 0.2999 | 0.203 | 0.0163 | 0.0398 |
| 186.1 | A | 0.0813 | 0.225 | 0.0005 | 0.0109 |
| 188.5 | A | 0.1066 | 0.144 | 0.0093 | 0.0116 |
| 189.5 | A | 0.2697 | 0.289 | -0.0420 | 0.0447 |
| 191.1 | A | 0.1408 | 0.339 | 0.0013 | 0.0345 |
| 193.5 | A | 0.3480 | 0.422 | -0.0113 | 0.0882 |
| 195.4 | A | 0.2260 | 0.433 | -0.0012 | 0.0491 |
| 198.9 | A | 0.1405 | 0.287 | 0.0051 | 0.0237 |
| 200.9 | A | 0.1077 | 0.152 | 0.0048 | 0.0096 |
| 202.5 | A | 0.1581 | 0.289 | -0.0035 | 0.0229 |
| 203.4 | A | 0.0697 | 0.090 | 0.0026 | 0.0027 |
| 203.4 | A | 0.0952 | 0.308 | -0.0053 | 0.0136 |
| 205.0 | A | 0.0995 | 0.119 | 0.0033 | 0.0068 |
| 207.3 | A | 0.1666 | 0.169 | 0.0045 | 0.0095 |
| 208.1 | A | 0.0766 | 0.140 | -0.0007 | 0.0052 |
| 208.9 | A | 0.1496 | 0.101 | -0.0055 | 0.0088 |
| 211.7 | A | 0.0666 | 0.130 | -0.0010 | 0.0047 |
| 214.6 | A | 0.5071 | 0.063 | -0.0023 | 0.0203 |
| 218.7 | A | 0.1966 | 0.130 | 0.0074 | 0.0121 |
| 219.3 | A | 0.0873 | 0.273 | -0.0029 | 0.0150 |
| 226.7 | A | 0.1509 | 0.119 | 0.0019 | 0.0115 |
| 228.7 | A | 0.8299 | 0.058 | 0.0059 | 0.0142 |
| 231.1 | A | 0.2636 | 0.398 | -0.0076 | 0.0660 |
| 234.8 | A | 0.4040 | 0.105 | 0.0070 | 0.0293 |
| 235.7 | A | 0.2260 | 0.101 | 0.0007 | 0.0110 |
| 239.5 | A | 0.1814 | 0.058 | 0.0006 | 0.0044 |
| 242.3 | A | 0.0768 | 0.108 | -0.0016 | 0.0038 |
| 244.1 | A | 0.1014 | 0.149 | 0.0025 | 0.0040 |
| 245.2 | A | 0.1602 | 0.223 | -0.0070 | 0.0115 |
| 247.1 | A | 0.2569 | 0.156 | 0.0009 | 0.0209 |
| 247.9 | A | 0.1330 | 0.535 | -0.0165 | 0.0165 |
| 249.5 | A | 0.1000 | 0.462 | 0.0024 | 0.0113 |
| 249.8 | A | 0.1713 | 0.254 | 0.0065 | 0.0140 |
| 250.3 | A | 0.0673 | 0.580 | 0.0051 | 0.0178 |
| 250.8 | A | 0.0965 | 0.321 | -0.0020 | 0.0122 |
| 254.3 | A | 0.0509 | 0.162 | 0.0031 | 0.0031 |
| 257.4 | A | 0.1442 | 0.109 | 0.0009 | 0.0055 |
| 258.8 | A | 0.5127 | 0.165 | -0.0123 | 0.0338 |
| 260.2 | A | 0.3408 | 0.276 | 0.0055 | 0.0383 |
| 266.6 | A | 0.2396 | 0.148 | -0.0095 | 0.0095 |
| 269.8 | A | 0.0901 | 0.964 | 0.0034 | 0.0504 |
| 273.7 | A | 0.2012 | 0.395 | 0.0082 | 0.0310 |
| 274.6 | A | 0.1134 | 0.123 | 0.0001 | 0.0067 |
| 275.8 | A | 0.1852 | 0.148 | -0.0010 | 0.0093 |
| 278.7 | A | 0.1194 | 0.262 | -0.0003 | 0.0128 |
| 279.1 | A | 0.1758 | 0.444 | 0.0061 | 0.0243 |
| 282.9 | A | 0.0570 | 0.500 | -0.0026 | 0.0079 |
| 294.0 | A | 0.0108 | 0.536 | -0.0002 | 0.0020 |
| 295.7 | A | 0.1117 | 0.240 | -0.0019 | 0.0044 |
| 298.7 | A | 0.2292 | 0.504 | 0.0003 | 0.0333 |
| 303.2 | A | 1.1247 | 0.187 | -0.0302 | 0.0560 |
| 304.7 | A | 0.7597 | 0.141 | -0.0070 | 0.0247 |
| 306.3 | A | 0.6597 | 0.120 | 0.0080 | 0.0186 |
| 310.9 | A | 1.0288 | 0.217 | 0.0076 | 0.0541 |
| 318.0 | A | 0.1888 | 0.191 | 0.0001 | 0.0119 |
| 319.5 | A | 0.1506 | 0.196 | 0.0049 | 0.0061 |
| 323.9 | A | 0.0776 | 0.170 | 0.0004 | 0.0050 |
| 326.8 | A | 0.5030 | 0.207 | 0.0030 | 0.0220 |
| 327.1 | A | 0.2769 | 0.097 | 0.0015 | 0.0050 |
| 327.8 | A | 0.5938 | 0.133 | 0.0038 | 0.0134 |
| 330.0 | A | 0.2393 | 0.318 | -0.0038 | 0.0168 |
| 331.6 | A | 0.2694 | 0.214 | 0.0010 | 0.0176 |
| 333.5 | A | 0.1377 | 0.674 | 0.0067 | 0.0219 |
| 338.4 | A | 0.1026 | 0.193 | 0.0022 | 0.0024 |
| 342.1 | A | 0.1621 | 0.134 | 0.0001 | 0.0037 |
| 348.4 | A | 0.0818 | 0.092 | 0.0001 | 0.0013 |
| 349.2 | A | 0.0985 | 0.098 | 0.0001 | 0.0018 |
| 363.2 | A | 0.7452 | 0.156 | -0.0157 | 0.0176 |
| 366.7 | A | 0.4164 | 0.076 | -0.0002 | 0.0052 |
| 368.1 | A | 0.1440 | 0.248 | 0.0008 | 0.0050 |
| 378.2 | A | 0.6018 | 0.074 | 0.0007 | 0.0108 |
| 379.6 | A | 0.2676 | 0.154 | -0.0018 | 0.0089 |
| 380.9 | A | 0.6815 | 0.119 | -0.0011 | 0.0164 |
| 382.6 | A | 0.0744 | 0.340 | 0.0015 | 0.0058 |
| 386.5 | A | 0.1070 | 0.320 | 0.0000 | 0.0082 |
| 387.5 | A | 0.1251 | 0.315 | -0.0005 | 0.0073 |
| 390.5 | A | 0.0613 | 1.304 | 0.0085 | 0.0186 |
| 393.8 | A | 0.0984 | 0.240 | 0.0026 | 0.0032 |
| 398.8 | A | 0.1805 | 0.695 | -0.0025 | 0.0284 |
| 400.5 | A | 0.2209 | 0.170 | -0.0019 | 0.0058 |
| 401.3 | A | 0.1835 | 0.406 | -0.0008 | 0.0122 |
| 402.6 | A | 0.2470 | 0.187 | 0.0005 | 0.0076 |
| 406.2 | A | 0.2939 | 0.805 | 0.0010 | 0.0485 |
| 410.2 | A | 0.4181 | 0.085 | -0.0007 | 0.0058 |
| 422.9 | A | 0.0472 | 0.187 | 0.0012 | 0.0012 |
| 424.7 | A | 0.1049 | 0.125 | -0.0010 | 0.0012 |
| 428.9 | A | 0.0251 | 0.743 | -0.0011 | 0.0023 |
| 431.5 | A | 0.0552 | 0.218 | -0.0002 | 0.0017 |
| 434.3 | A | 0.0269 | 0.429 | -0.0006 | 0.0015 |
| 443.2 | A | 0.0387 | 0.154 | -0.0003 | 0.0007 |
| 448.0 | A | 0.0444 | 0.230 | 0.0000 | 0.0010 |
| 450.0 | A | 0.0435 | 0.098 | 0.0000 | 0.0005 |
| 454.1 | A | 0.1718 | 0.352 | -0.0001 | 0.0093 |
| 460.8 | A | 0.5655 | 0.317 | -0.0051 | 0.0198 |
| 464.8 | A | 0.0703 | 2.009 | 0.0056 | 0.0131 |
| 478.5 | A | 0.0062 | 0.513 | 0.0001 | 0.0005 |
| 479.8 | A | 0.0336 | 0.602 | 0.0010 | 0.0029 |
| 482.4 | A | 0.0556 | 0.101 | -0.0005 | 0.0006 |
| 497.5 | A | 0.5439 | 0.061 | -0.0012 | 0.0045 |

Together with the electrons' part, the tensor at zero strain is:

```
 0.153  -0.143   0.143
 0.635  -0.146   0.622
 0.019  -0.002  -0.035
-0.028  -0.098  -0.003
-0.009  -0.044   0.008
 0.213  -0.185   0.271
```

So r₂₁ is 0.000 from the electrons plus 0.634 from the ions, or 0.635 pm/V. The estimate for d gives an error under 0.001, an error of 0.0182 Å² in each atom's Raman slopes 0.015, the tests of the frequencies 0.006 and the error of ε∞ 0.000, which is 0.016 in quadrature. A slow field also strains the crystal, which adds a part that isn't included. The light's frequency is taken as zero.

The error bars are numerical, and rounded up. They leave out the functional's own error, which is usually the larger, and all effects of temperature.
